# The linear electro-optic effect: BaSr2Br3Cl3, polymorph F1

The nominal charges in BaSr2Br3Cl3 are Ba +2, Sr +2, Br -1 and Cl -1.

## Ordering F1-22 (P1)

It stands for 92% of the polymorph at 300 K. Its modes are its own, so what follows isn't averaged with other orderings.

The modes are from r²SCAN+rVV10, and the response to a field from r²SCAN, in our DFT code.

A field changes the inverse of ε∞ by r times the field, which is the linear electro-optic effect. In a field too fast for the crystal to change its shape, r has two parts. The electrons' is −4d/n⁴ along a principal axis, from the second-harmonic tensor d that was calculated with the piezoelectricity. In pm/V, with the light's pairs xx, yy, zz, yz, xz and xy as rows and the field along x, y and z as columns, it is:

```
 0.003   0.010   0.005
 0.000   0.007  -0.009
-0.001   0.008   0.013
 0.002  -0.009   0.008
 0.005   0.002  -0.001
 0.010   0.000   0.002
```

The ions' part comes from modes that both carry a dipole p and have a Raman tensor R. A field E moves the mode by p·E/ω², which changes ε∞ by 4πR/V times that. The dipoles and tensors are those calculated for the infrared and Raman spectra. Each mode gives the following to r₂₂, the largest entry of the whole, and to its own largest entry, in pm/V:

| cm⁻¹ | Symmetry | Size of p (e/√amu) | Size of R (Å²/√amu) | To r₂₂ | Its largest |
| --- | --- | --- | --- | --- | --- |
| 44.8 | A | 0.0597 | 0.021 | 0.0052 | 0.0076 |
| 47.1 | A | 0.0134 | 0.039 | 0.0000 | 0.0046 |
| 54.0 | A | 0.0792 | 0.070 | -0.0128 | 0.0309 |
| 55.0 | A | 0.0476 | 0.036 | 0.0065 | 0.0075 |
| 55.0 | A | 0.0875 | 0.066 | -0.0290 | 0.0290 |
| 56.8 | A | 0.1025 | 0.057 | 0.0022 | 0.0215 |
| 58.6 | A | 0.0960 | 0.043 | 0.0185 | 0.0185 |
| 59.9 | A | 0.0687 | 0.069 | -0.0118 | 0.0159 |
| 61.4 | A | 0.0380 | 0.168 | -0.0022 | 0.0238 |
| 62.0 | A | 0.0365 | 0.052 | -0.0017 | 0.0064 |
| 63.5 | A | 0.0535 | 0.129 | -0.0074 | 0.0247 |
| 65.2 | A | 0.0610 | 0.062 | -0.0047 | 0.0152 |
| 66.1 | A | 0.1317 | 0.146 | 0.0694 | 0.0804 |
| 66.6 | A | 0.1263 | 0.037 | -0.0008 | 0.0220 |
| 67.5 | A | 0.0289 | 0.154 | -0.0032 | 0.0126 |
| 68.3 | A | 0.0468 | 0.114 | -0.0204 | 0.0204 |
| 70.2 | A | 0.1989 | 0.050 | 0.0251 | 0.0251 |
| 70.3 | A | 0.0916 | 0.061 | 0.0032 | 0.0173 |
| 71.8 | A | 0.0947 | 0.056 | 0.0003 | 0.0191 |
| 73.3 | A | 0.1602 | 0.061 | -0.0005 | 0.0237 |
| 73.5 | A | 0.0641 | 0.096 | -0.0012 | 0.0217 |
| 75.1 | A | 0.1147 | 0.085 | -0.0202 | 0.0262 |
| 76.1 | A | 0.1228 | 0.052 | -0.0130 | 0.0137 |
| 77.6 | A | 0.0829 | 0.350 | -0.0166 | 0.0816 |
| 78.3 | A | 0.1520 | 0.110 | 0.0066 | 0.0351 |
| 78.8 | A | 0.0926 | 0.109 | 0.0010 | 0.0195 |
| 79.4 | A | 0.0370 | 0.130 | -0.0009 | 0.0083 |
| 82.2 | A | 0.1588 | 0.104 | 0.0091 | 0.0330 |
| 82.7 | A | 0.1817 | 0.145 | 0.0164 | 0.0499 |
| 83.8 | A | 0.1257 | 0.076 | -0.0107 | 0.0189 |
| 84.3 | A | 0.1461 | 0.101 | -0.0014 | 0.0419 |
| 84.9 | A | 0.1182 | 0.132 | 0.0164 | 0.0300 |
| 86.3 | A | 0.2085 | 0.090 | -0.0029 | 0.0321 |
| 87.5 | A | 0.1849 | 0.134 | 0.0107 | 0.0514 |
| 87.7 | A | 0.0789 | 0.175 | 0.0033 | 0.0164 |
| 89.5 | A | 0.1221 | 0.215 | -0.0119 | 0.0555 |
| 90.7 | A | 0.1046 | 0.228 | 0.0065 | 0.0358 |
| 91.6 | A | 0.2608 | 0.159 | 0.0061 | 0.0917 |
| 92.2 | A | 0.2556 | 0.245 | 0.0036 | 0.1224 |
| 93.3 | A | 0.0540 | 0.145 | 0.0095 | 0.0098 |
| 94.9 | A | 0.3258 | 0.170 | 0.0385 | 0.0847 |
| 95.5 | A | 0.4499 | 0.155 | 0.0150 | 0.1071 |
| 96.2 | A | 0.3182 | 0.276 | 0.0161 | 0.1106 |
| 96.5 | A | 0.2238 | 0.110 | 0.0416 | 0.0416 |
| 97.7 | A | 0.2126 | 0.251 | 0.0104 | 0.0802 |
| 98.7 | A | 0.1160 | 0.129 | -0.0014 | 0.0285 |
| 99.3 | A | 0.2986 | 0.259 | 0.0316 | 0.1237 |
| 100.1 | A | 0.3517 | 0.108 | -0.0275 | 0.0514 |
| 100.6 | A | 0.2778 | 0.363 | 0.0028 | 0.1161 |
| 101.1 | A | 0.3344 | 0.289 | -0.0068 | 0.1268 |
| 101.7 | A | 0.4235 | 0.066 | -0.0139 | 0.0256 |
| 102.5 | A | 0.2409 | 0.291 | -0.0758 | 0.0776 |
| 103.3 | A | 0.3067 | 0.261 | 0.0450 | 0.1187 |
| 105.4 | A | 0.3575 | 0.293 | -0.0107 | 0.0970 |
| 107.0 | A | 0.4212 | 0.117 | -0.0044 | 0.0721 |
| 107.6 | A | 0.2732 | 0.223 | 0.0061 | 0.0888 |
| 109.7 | A | 0.2698 | 0.250 | -0.0317 | 0.0512 |
| 111.0 | A | 0.1680 | 0.105 | -0.0013 | 0.0241 |
| 113.2 | A | 0.3401 | 0.127 | 0.0102 | 0.0425 |
| 114.1 | A | 0.0466 | 0.071 | 0.0012 | 0.0041 |
| 115.7 | A | 0.0321 | 0.177 | 0.0006 | 0.0055 |
| 116.9 | A | 0.0558 | 0.076 | 0.0000 | 0.0037 |
| 117.7 | A | 0.2043 | 0.061 | 0.0032 | 0.0128 |
| 120.6 | A | 0.0593 | 0.080 | 0.0012 | 0.0035 |
| 122.9 | A | 0.0298 | 0.047 | -0.0009 | 0.0016 |
| 123.7 | A | 0.0598 | 0.069 | 0.0011 | 0.0035 |
| 126.5 | A | 0.0508 | 0.069 | 0.0027 | 0.0041 |
| 128.0 | A | 0.0453 | 0.097 | -0.0066 | 0.0066 |
| 139.5 | A | 0.0764 | 0.080 | -0.0008 | 0.0045 |
| 152.1 | A | 0.2371 | 0.062 | 0.0010 | 0.0096 |
| 153.2 | A | 0.3376 | 0.094 | 0.0003 | 0.0150 |
| 154.1 | A | 0.1825 | 0.044 | -0.0036 | 0.0048 |
| 155.5 | A | 0.4315 | 0.044 | -0.0004 | 0.0190 |
| 158.3 | A | 0.1391 | 0.121 | -0.0038 | 0.0082 |
| 158.9 | A | 0.3007 | 0.158 | -0.0030 | 0.0291 |
| 162.1 | A | 0.1109 | 0.063 | -0.0010 | 0.0034 |
| 164.0 | A | 0.1589 | 0.104 | 0.0077 | 0.0081 |
| 165.0 | A | 0.1637 | 0.250 | -0.0002 | 0.0256 |
| 166.9 | A | 0.2581 | 0.157 | -0.0024 | 0.0176 |
| 168.3 | A | 0.2979 | 0.145 | -0.0075 | 0.0217 |
| 171.0 | A | 0.8041 | 0.151 | 0.0072 | 0.0477 |
| 175.0 | A | 0.0541 | 0.231 | -0.0033 | 0.0065 |
| 177.0 | A | 0.2036 | 0.690 | -0.0023 | 0.0555 |
| 179.9 | A | 0.1459 | 0.493 | 0.0020 | 0.0359 |
| 181.3 | A | 0.0393 | 0.438 | 0.0001 | 0.0059 |
| 181.7 | A | 0.2076 | 0.337 | 0.0111 | 0.0234 |
| 182.7 | A | 0.1055 | 0.267 | -0.0039 | 0.0125 |
| 186.4 | A | 0.3968 | 0.479 | 0.0932 | 0.0932 |
| 188.2 | A | 0.1310 | 0.643 | -0.0281 | 0.0296 |
| 189.1 | A | 0.1381 | 0.324 | 0.0191 | 0.0191 |
| 190.9 | A | 0.2026 | 0.341 | 0.0168 | 0.0289 |
| 191.9 | A | 0.0563 | 0.333 | 0.0074 | 0.0097 |
| 193.2 | A | 0.0512 | 0.411 | 0.0025 | 0.0087 |
| 194.0 | A | 0.0718 | 0.556 | -0.0044 | 0.0176 |
| 195.7 | A | 0.5020 | 0.533 | 0.0393 | 0.0937 |
| 196.0 | A | 0.0695 | 0.397 | -0.0028 | 0.0095 |
| 197.0 | A | 0.4442 | 0.478 | -0.0934 | 0.0994 |
| 198.9 | A | 0.0593 | 0.370 | -0.0001 | 0.0074 |
| 199.5 | A | 0.4036 | 0.307 | -0.0633 | 0.0633 |
| 201.7 | A | 0.1279 | 0.210 | -0.0023 | 0.0103 |
| 202.2 | A | 0.0567 | 0.277 | 0.0033 | 0.0036 |
| 202.9 | A | 0.0828 | 0.432 | -0.0030 | 0.0109 |
| 205.0 | A | 0.2288 | 0.339 | 0.0014 | 0.0274 |
| 206.5 | A | 0.0333 | 0.204 | -0.0002 | 0.0025 |
| 208.4 | A | 0.1925 | 0.127 | -0.0039 | 0.0071 |

Together with the electrons' part, the tensor at zero strain is:

```
-0.009   0.033   0.011
 0.021   0.078   0.025
-0.034   0.018  -0.008
-0.019   0.047   0.008
 0.007  -0.021  -0.028
 0.017   0.033  -0.005
```

So r₂₂ is 0.007 from the electrons plus 0.071 from the ions, or 0.078 pm/V. The bound on d gives an error of 0.001, an error of 0.0768 Å² in each atom's Raman slopes 0.029, the tests of the frequencies 0.000 and the error of ε∞ 0.001, which is 0.029 in quadrature. A slow field also strains the crystal, which adds a part that isn't included. The light's frequency is taken as zero.

The error bars are numerical, and rounded up. They leave out the functional's own error, which is usually the larger, and all effects of temperature.
